# Phonons of KPbO2 in DFT: K2AgPb3AuO6

Calculated with VASP (r²SCAN+rVV10) and phonopy.

## The displacements

| Run | Atom | Displacement (Å) | Energy above the undisplaced cell (meV) | Restoring force over displacement (eV/Å²) | Electronic steps |
| --- | --- | --- | --- | --- | --- |
| 1 | O 1 | −0.0067 0.0157 0.0104 | 1.79 | 7.849 | 9 |
| 2 | O 1 | 0.0200 −0.0002 −0.0000 | 1.77 | 8.371 | 9 |
| 3 | O 1 | 0.0077 0.0157 −0.0098 | 1.84 | 7.794 | 9 |
| 4 | O 13 | −0.0067 0.0157 0.0104 | 1.13 | 6.432 | 10 |
| 5 | O 13 | 0.0200 −0.0002 −0.0000 | 0.97 | 5.148 | 9 |
| 6 | O 13 | 0.0077 0.0157 −0.0098 | 1.37 | 8.872 | 9 |
| 7 | O 25 | −0.0067 0.0157 0.0104 | 1.35 | 5.928 | 9 |
| 8 | O 25 | 0.0200 −0.0002 −0.0000 | 1.14 | 5.714 | 9 |
| 9 | O 25 | 0.0077 0.0157 −0.0098 | 1.39 | 6.130 | 10 |
| 10 | O 37 | −0.0067 0.0157 0.0104 | 2.00 | 9.127 | 9 |
| 11 | O 37 | 0.0200 −0.0002 −0.0000 | 2.31 | 8.993 | 9 |
| 12 | O 37 | 0.0077 0.0157 −0.0098 | 0.95 | 4.683 | 9 |
| 13 | K 49 | −0.0067 0.0157 0.0104 | 0.70 | 3.458 | 10 |
| 14 | K 49 | 0.0200 −0.0002 −0.0000 | 0.66 | 3.042 | 9 |
| 15 | K 49 | 0.0077 0.0157 −0.0098 | 0.75 | 3.692 | 9 |
| 16 | K 55 | −0.0067 0.0157 0.0104 | 0.82 | 3.249 | 9 |
| 17 | K 55 | 0.0200 −0.0002 −0.0000 | 0.94 | 3.500 | 9 |
| 18 | K 55 | 0.0077 0.0157 −0.0098 | 0.90 | 3.289 | 9 |
| 19 | Pb 73 | −0.0067 0.0157 0.0104 | 2.14 | 9.955 | 9 |
| 20 | Pb 73 | 0.0200 −0.0002 −0.0000 | 2.63 | 12.351 | 10 |
| 21 | Pb 73 | 0.0077 0.0157 −0.0098 | 1.97 | 8.921 | 10 |
| 22 | Pb 85 | −0.0067 0.0157 0.0104 | 3.57 | 17.253 | 9 |
| 23 | Pb 85 | 0.0200 −0.0002 −0.0000 | 3.27 | 15.322 | 9 |
| 24 | Pb 85 | 0.0077 0.0157 −0.0098 | 2.95 | 14.308 | 9 |
| 25 | O 1 | 0.0067 −0.0157 −0.0104 | 1.55 | 7.480 | 10 |
| 26 | O 1 | −0.0200 0.0002 0.0000 | 1.89 | 8.638 | 10 |
| 27 | O 1 | −0.0077 −0.0157 0.0098 | 1.68 | 8.467 | 9 |
| 28 | O 13 | 0.0067 −0.0157 −0.0104 | 1.71 | 6.401 | 9 |
| 29 | O 13 | −0.0200 0.0002 0.0000 | 1.36 | 5.139 | 9 |
| 30 | O 13 | −0.0077 −0.0157 0.0098 | 2.53 | 9.300 | 9 |
| 31 | O 25 | 0.0067 −0.0157 −0.0104 | 1.33 | 6.131 | 9 |
| 32 | O 25 | −0.0200 0.0002 0.0000 | 1.36 | 5.468 | 9 |
| 33 | O 25 | −0.0077 −0.0157 0.0098 | 1.28 | 5.893 | 9 |
| 34 | O 37 | 0.0067 −0.0157 −0.0104 | 1.97 | 9.353 | 9 |
| 35 | O 37 | −0.0200 0.0002 0.0000 | 1.49 | 8.650 | 9 |
| 36 | O 37 | −0.0077 −0.0157 0.0098 | 1.20 | 4.727 | 10 |
| 37 | K 49 | 0.0067 −0.0157 −0.0104 | 0.94 | 3.403 | 9 |
| 38 | K 49 | −0.0200 0.0002 0.0000 | 0.83 | 3.032 | 9 |
| 39 | K 49 | −0.0077 −0.0157 0.0098 | 0.98 | 3.631 | 9 |
| 40 | K 55 | 0.0067 −0.0157 −0.0104 | 0.76 | 3.268 | 9 |
| 41 | K 55 | −0.0200 0.0002 0.0000 | 0.73 | 3.511 | 9 |
| 42 | K 55 | −0.0077 −0.0157 0.0098 | 0.69 | 3.307 | 9 |
| 43 | Pb 73 | 0.0067 −0.0157 −0.0104 | 2.07 | 9.710 | 9 |
| 44 | Pb 73 | −0.0200 0.0002 0.0000 | 2.72 | 12.957 | 9 |
| 45 | Pb 73 | −0.0077 −0.0157 0.0098 | 1.99 | 9.501 | 9 |
| 46 | Pb 85 | 0.0067 −0.0157 −0.0104 | 3.66 | 17.476 | 10 |
| 47 | Pb 85 | −0.0200 0.0002 0.0000 | 3.12 | 15.298 | 9 |
| 48 | Pb 85 | −0.0077 −0.0157 0.0098 | 3.12 | 14.672 | 9 |

## The run that the report quotes

```
DAV:   3    -0.194167133247E+04    0.72663E-02   -0.20028E-01  1776   0.154E+00    0.142E+00
DAV:   4    -0.194167526399E+04   -0.39315E-02   -0.46208E-02  1800   0.932E-01    0.641E-01
DAV:   5    -0.194167585323E+04   -0.58924E-03   -0.60432E-03  1792   0.456E-01    0.421E-01
DAV:   6    -0.194167577653E+04    0.76706E-04   -0.16997E-03  1744   0.171E-01    0.296E-01
DAV:   7    -0.194167567040E+04    0.10613E-03   -0.68754E-04  1816   0.110E-01    0.599E-02
DAV:   8    -0.194167567783E+04   -0.74297E-05   -0.20535E-04  1640   0.591E-02    0.183E-02
DAV:   9    -0.194167568071E+04   -0.28796E-05   -0.24088E-05  1248   0.194E-02
   1 F= -.19416757E+04 E0= -.19416757E+04  d E =-.167026E-60
```

```
  FREE ENERGIE OF THE ION-ELECTRON SYSTEM (eV)
  ---------------------------------------------------
  free  energy   TOTEN  =     -1941.67568071 eV

  energy  without entropy=    -1941.67568071  energy(sigma->0) =    -1941.67568071
 POSITION                                       TOTAL-FORCE (eV/Angst)
 -----------------------------------------------------------------------------------
      8.36168     12.17030     -3.87954         0.080884     -0.027408     -0.017792
     14.71356     12.11710     -3.88739        -0.005575     -0.009453      0.003186
      1.47860      8.53434      2.57809         0.004431     -0.008830      0.003685
      7.83048      8.48115      2.57025         0.000427     -0.007783      0.002177
     -0.33547     15.26591      2.56884         0.001574     -0.007615      0.002563
      6.01641     15.21271      2.56100         0.002108     -0.005666      0.002350
      5.78292     11.55397     -2.62152         0.053411      0.024371     -0.018226
     12.13480     11.50078     -2.62936        -0.007111      0.008331     -0.002823
     -1.10015      7.91802      3.83611        -0.001579      0.014819     -0.001579
      5.25173      7.86482      3.82827        -0.004085      0.003773     -0.002933
     13.94888      4.76921     -2.62012        -0.000419      0.007476     -0.004845
      7.59700      4.82240     -2.61227        -0.002258      0.008012     -0.002722
      6.66031      9.80214     -5.22367         0.019493      0.030369     -0.004090
     13.01219      9.74895     -5.23151         0.007436      0.026174     -0.006314
     -0.22276      6.16619      1.23397         0.014815      0.036121     -0.010173
      6.12912      6.11299      1.22613         0.004924      0.020844     -0.006778
     10.66692     12.79137      1.20903         0.008673      0.026813     -0.008294
      4.31504     12.84456      1.21688         0.010308      0.026361     -0.003493
      7.48429     13.92213     -1.27740         0.026181     -0.025440      0.046075
     13.83617     13.86893     -1.28524        -0.013702     -0.027387      0.005124
      0.60121     10.28617      5.18024        -0.008953     -0.025502      0.008138
      6.95309     10.23298      5.17239        -0.011548     -0.028447      0.003736
      2.94649      7.24375     -1.26031        -0.010529     -0.028332      0.005268
      9.29836      7.19056     -1.26815        -0.009820     -0.024063      0.004494
      4.78535     14.82781     -2.81594         0.027127      0.013177     -0.007186
     11.13723     14.77461     -2.82378         0.000459     -0.004990      0.004632
     -2.09772     11.19185      3.64170         0.007458     -0.001265      0.003968
      4.25416     11.13866      3.63385         0.005678     -0.003344      0.005135
     12.95131      8.04305     -2.81453         0.005471     -0.002088      0.003846
      6.59943      8.09624     -2.80669         0.008492     -0.005473      0.004627
      9.35925      8.89646     -3.68513        -0.009749      0.012239     -0.006573
     15.71113      8.84327     -3.69297        -0.007752     -0.000274     -0.005080
      2.47617      5.26050      2.77251         0.022888     -0.000920     -0.007923
      8.82805      5.20731      2.76467        -0.013475      0.003116     -0.004372
      0.66210     11.99207      2.76326        -0.007029      0.002564     -0.004108
      7.01398     11.93888      2.75542        -0.007942      0.001522     -0.009052
      8.40311     10.31912     -1.34280        -0.015671      0.010914     -0.027815
      2.05123     10.37231     -1.33496        -0.020739      0.002463     -0.022307
      6.58903     17.05069     -1.35205        -0.006592      0.002398     -0.020434
     12.94091     16.99749     -1.35989        -0.025742      0.005796     -0.023152
      3.86531      3.64075     -1.32571        -0.018012      0.003494     -0.019656
     10.21718      3.58756     -1.33355        -0.021937      0.003621     -0.026127
      0.67250      3.03762      1.30862         0.065268     -0.001032      0.078686
      7.02437      2.98443      1.30078         0.011976     -0.002419      0.020946
     11.56218      9.66280      1.28369         0.018188     -0.002483      0.020717
      5.21030      9.71600      1.29153         0.019427     -0.004820      0.022361
      9.74810     16.39437      1.27444         0.017070     -0.004310      0.019394
      3.39622     16.44756      1.28228         0.019515     -0.002707      0.023324
      7.07955      8.35278     -0.05547         0.003897      0.007786      0.003434
      0.72767      8.40597     -0.04763         0.004183      0.006906      0.004104
      5.26547     15.08434     -0.06472         0.001880      0.005481     -0.002958
     11.61735     15.03115     -0.07256         0.006075      0.008337      0.004071
      2.54174      1.67440     -0.03838        -0.000089      0.007175     -0.002426
      8.89362      1.62121     -0.04622         0.006202      0.008321      0.003680
      3.48337     12.65764     -1.62114         0.008101      0.001141     -0.009374
      9.83525     12.60444     -1.62898         0.010556     -0.008798      0.009330
      9.30405      8.91530      4.82081        -0.005407     -0.004422     -0.000561
      2.95218      8.96849      4.82865        -0.005353     -0.003130     -0.000660
     11.64933      5.87288     -1.61973        -0.005096     -0.005484      0.001355
      5.29745      5.92607     -1.61189        -0.005207     -0.003800     -0.001433
      1.99606      5.00397      0.02129        -0.009523     -0.007419     -0.004873
      8.34794      4.95078      0.01345        -0.002236     -0.008176     -0.003591
     12.88574     11.62915     -0.00364        -0.003045     -0.007775     -0.003681
      6.53386     11.68234      0.00420        -0.009123     -0.008604     -0.003474
     11.07166     18.36072     -0.01289        -0.003444     -0.006601     -0.003232
      4.71978     18.41391     -0.00505        -0.004718     -0.009272     -0.005437
     10.66123     11.06663     -4.87993         0.010083      0.002488     -0.001442
      4.30935     11.11982     -4.87208         0.010661      0.013688      0.006028
      3.77816      7.43067      1.57771         0.005499      0.006263     -0.000524
     10.13003      7.37748      1.56987         0.007092      0.002196      0.001383
      1.96408     14.16224      1.56846         0.006012      0.004180     -0.000063
      8.31596     14.10905      1.56062         0.005367      0.004148      0.003440
     10.28148      9.16900     -1.66253         0.004997     -0.004686      0.002893
      3.92960      9.22219     -1.65468         0.003337      0.002310     -0.000063
      8.46740     15.90056     -1.67178         0.014464      0.034371      0.018562
      2.11553     15.95376     -1.66393         0.011604     -0.003940     -0.001287
      1.58433     12.26461      4.78586         0.001972     -0.001503     -0.001106
      7.93621     12.21142      4.77802         0.004032      0.000394      0.005046
     11.49788      4.08136      1.61266         0.046665     -0.016340      0.036720
      5.14600      4.13456      1.62050         0.016827      0.008878     -0.005292
      9.68380     10.81293      1.60341        -0.000523      0.000264      0.001548
      3.33193     10.86612      1.61125        -0.000923      0.002088     -0.000826
     12.02908      7.77051     -4.83713        -0.000031      0.001458      0.000928
      5.67720      7.82370     -4.82929        -0.001344      0.000281      0.000801
      6.70653     13.48289     -3.24275        -0.309839      0.010777     -0.106703
     13.03841     13.42987     -3.25057         0.006588      0.003758     -0.001988
     -0.19654      9.84710      3.21491        -0.006263     -0.000664     -0.003671
      6.15534      9.79391      3.20707        -0.002122      0.007146     -0.003012
     14.85249      6.69830     -3.24132        -0.002147      0.004805     -0.001367
      8.50061      6.75149     -3.23348        -0.006412     -0.000949     -0.003910
      7.45807     10.24121     -3.25834        -0.041760     -0.041079      0.021154
     13.80994     10.18802     -3.26618         0.008219     -0.001590      0.004638
      0.57499      6.60525      3.19930        -0.030120     -0.033339      0.004845
      6.92687      6.55206      3.19145         0.009905     -0.001463      0.007890
     -1.23908     13.33682      3.19005         0.002372     -0.003256      0.004882
      5.11279     13.28363      3.18221         0.004673     -0.005064      0.005639
 -----------------------------------------------------------------------------------
    total drift:                               -0.000160     -0.000834      0.000318
```

## Frequencies at the wave vectors that the supercell holds, in THz

(0.500, −0.167, 0.333): 1.16 1.56 1.60 1.76 1.87 2.16 2.38 2.51 3.02 3.06 3.13 3.50 3.59 3.69 3.89 4.16 4.33 4.37 4.70 4.73 4.89 5.18 5.45 5.60 6.53 6.68 7.20 7.52 7.67 7.94 8.21 9.01 9.31 9.66 10.09 10.35 11.17 11.58 11.71 12.05 12.21 12.55 12.79 13.29 13.80 13.87 14.55 15.05

(0.000, 0.333, 0.333): 1.25 1.53 1.63 1.87 1.90 2.12 2.41 2.51 2.99 3.28 3.48 3.56 3.61 3.83 3.98 4.21 4.46 4.54 4.71 4.77 4.94 4.97 5.14 5.35 6.78 6.81 7.36 7.77 7.90 7.99 8.17 8.57 9.01 9.42 10.36 10.68 11.20 11.65 11.86 12.34 12.50 12.71 13.10 13.24 13.67 13.97 14.22 14.63

(0.500, 0.500, 0.000): 1.26 1.59 1.60 1.74 1.98 2.26 2.34 2.37 2.89 3.07 3.34 3.72 3.78 3.87 3.94 4.15 4.33 4.37 4.67 4.78 4.91 5.14 5.35 5.40 6.60 6.75 7.47 7.59 7.92 8.10 8.19 8.67 8.82 9.47 9.92 9.92 11.57 11.70 12.00 12.17 12.46 12.79 12.82 13.37 13.48 13.67 14.42 14.66

Further known sources of error: the electrons' incomplete convergence; the phonons' missing dipole–dipole term.
